# The study of a defect for S6: K2Tl2Ag2Sn9Au3Cl27

Its self-consistent runs, the preliminary ones and those for corrections included. Energies and band edges depend on the program, functional, cutoff and k-points. A gap that is reported also takes in k-points off these meshes. Identical rows are listed once. VASP's pressures are less well converged than its energies
| Program | Functional | Cutoff (eV) | Cell | Å³/atom | k-points | Energy (eV) | Band edges on its mesh (eV) | Pressure (GPa) | Largest force (eV/Å) |
| --- | --- | --- | --- | --- | --- | --- | --- | --- | --- |
| Our DFT code | r2scan+rvv10 | 500 | K2Tl2Ag2Au3Sn9Cl27 | 28.927 | 7 | −164297.02810 | 3.6815 6.0158 | −0.018 | 0.0423 |
| Our DFT code | r2scan+rvv10 | 500 | K2Tl2Ag2Au3Sn9Cl27 | 28.993 | 7 | −164297.03400 | 3.6487 5.9998 | −0.000 | 0.0006 |
| Our DFT code | r2scan+rvv10 | 500 | K2Tl2Ag2Au3Sn9Cl27 | 28.993 | 19 | −164297.03403 | 3.6331 5.9818 | −0.000 | 0.0007 |
| Our DFT code | r2scan (the frozen core as stored) | 500 | K2Tl2Ag2Au3Sn9Cl27 | 28.993 | 7 | −164353.17119 | 3.6580 6.0182 | 0.762 | 0.0481 |
| Our DFT code | r2scan (the frozen core as stored) | 500 | K2Tl2Ag2Au3Sn9Cl27 | 28.993 | 19 | −164353.17122 | 3.6426 6.0008 | 0.762 | 0.0480 |
| Our DFT code | r2scan (the frozen core as stored) | 500 | K2Tl2Ag2Au3Sn9Cl27 | 28.993 | 19 | −164353.17122 | 3.6426 6.0008 |  |  |
| Our DFT code | hse06 (the frozen core as stored) | 500 | K2Tl2Ag2Au3Sn9Cl27 | 28.993 | 3 | −164079.54930 | 3.3445 6.3383 |  |  |
| Our DFT code | r2scan (the frozen core as stored) | 500 | K2Tl2Ag2Au3Sn9Cl27 | 28.993 | 10 | −164353.17111 | 3.6595 6.0068 | 0.762 | 0.0480 |
| VASP | r2scan | 420 | K2Tl2Ag2Au3Sn9Cl27 | 28.993 | 10 | −747.90179 |  | 0.718 | 0.0692 |
| VASP | r2scan+rvv10 | 420 | K2Tl2Ag2Au3Sn9Cl27 | 28.993 | 10 | −735.52359 |  | 0.018 | 0.0364 |
| Our DFT code | r2scan | 500 | K2Tl2Ag2Au3Sn9Cl27 | 28.993 | 7 | −164353.23404 | 3.6626 6.0240 | 0.772 | 0.0457 |
| Our DFT code | r2scan | 500 | K2Tl2Ag2Au3Sn9Cl27 | 28.993 | 19 | −164353.23407 | 3.6472 6.0066 | 0.772 | 0.0457 |
| Our DFT code | r2scan | 500 | K2Tl2Ag2Au3Sn9Cl27 | 28.993 | 7 | −164353.23404 | 3.6626 6.0240 |  |  |
| Our DFT code | r2scan | 500 | K2Tl2Ag2Au3Sn9Cl27 | 28.993 | 10 | −164353.23397 | 3.6640 6.0126 |  |  |
| VASP | r2scan+rvv10 | 420 | Ag1 | 17.278 | 104 | −21.03347 |  | −1.804 | 0.0000 |
| VASP | r2scan+rvv10 | 420 | Au1 | 17.537 | 104 | −50.38272 |  | −1.647 | 0.0000 |
| VASP | r2scan+rvv10 | 420 | K1 | 76.265 | 35 | −5.71510 |  | −0.081 | 0.0000 |
| VASP | r2scan+rvv10 (spin) | 420 | O2 | 764.940 | 1 | −11.34130 |  | −0.025 | 1.5171 |
| VASP | r2scan+rvv10 | 420 | Sn2 | 35.394 | 35 | −48.67531 |  | −0.594 | 0.0000 |
| VASP | r2scan+rvv10 | 420 | Tl2 | 30.055 | 95 | −105.62103 |  | −0.894 | 0.0000 |
| Our DFT code | r2scan+rvv10 (spin) | 500 | Ag1Au1 | 17.604 | 39 | −20762.75223 |  | −3.609 | 0.0000 |
| Our DFT code | r2scan+rvv10 | 500 | Ag1Au1 | 17.005 | 105 | −20762.82913 |  | 0.171 | 0.0000 |
| Our DFT code | r2scan+rvv10 (spin) | 420 | Ag1Au1 | 17.005 | 160 | −20762.82188 |  | 0.121 | 0.0000 |
| Our DFT code | r2scan+rvv10 | 420 | Ag1Au1 | 17.005 | 160 | −20762.82189 |  | 0.095 | 0.0000 |
| Our DFT code | r2scan+rvv10 | 500 | Ag1Au1 | 17.005 | 531 | −20762.83519 |  | 0.192 | 0.0000 |
| Our DFT code | r2scan+rvv10 (spin) | 420 | Ag1Au1 | 17.005 | 160 | −20761.90734 |  | 3.187 | 0.0000 |
| Our DFT code | r2scan+rvv10 (spin) | 500 | Ag1Au3 | 17.686 | 14 | −47083.68785 |  | −3.848 | 0.0000 |
| Our DFT code | r2scan+rvv10 | 500 | Ag1Au3 | 17.111 | 19 | −47083.83490 |  | 0.234 | 0.0000 |
| Our DFT code | r2scan+rvv10 (spin) | 420 | Ag1Au3 | 17.111 | 28 | −47083.84522 |  | 0.135 | 0.0000 |
| Our DFT code | r2scan+rvv10 | 420 | Ag1Au3 | 17.111 | 28 | −47083.84522 |  | 0.134 | 0.0000 |
| Our DFT code | r2scan+rvv10 | 500 | Ag1Au3 | 17.111 | 140 | −47083.86220 |  | 0.064 | 0.0000 |
| Our DFT code | r2scan+rvv10 (spin) | 420 | Ag1Au3 | 17.111 | 28 | −47083.39965 |  | 0.972 | 0.0000 |
| Our DFT code | r2scan+rvv10 (spin) | 500 | Sn4Cl8 | 27.847 | 12 | −32823.57680 | 3.5702 7.0102 | −0.816 | 0.0393 |
| Our DFT code | r2scan+rvv10 | 500 | Sn4Cl8 | 26.211 | 10 | −32823.63722 | 4.3199 7.8478 | 0.032 | 0.0369 |
| Our DFT code | r2scan+rvv10 | 500 | Sn4Cl8 | 26.210 | 10 | −32823.63753 | 4.3334 7.7003 | −0.009 | 0.0015 |
| Our DFT code | r2scan+rvv10 | 500 | Sn4Cl8 | 26.210 | 32 | −32823.63964 | 4.3256 7.7230 | −0.013 | 0.0031 |
| Our DFT code | r2scan+rvv10 (spin) | 500 | Ag4Cl12Sn2 | 26.693 | 8 | −55493.17162 | 3.6393 5.3750 | −1.294 | 0.0711 |
| Our DFT code | r2scan+rvv10 | 500 | Ag4Cl12Sn2 | 25.004 | 8 | −55493.32663 | 4.5379 6.1251 | −0.010 | 0.0171 |
| Our DFT code | r2scan+rvv10 | 500 | Ag4Cl12Sn2 | 25.004 | 24 | −55493.32848 | 4.5377 6.1250 | −0.011 | 0.0167 |
| Our DFT code | r2scan+rvv10 (spin) | 500 | K4Sn2Cl12 | 28.608 | 10 | −31265.93352 | 1.1497 4.4988 | −0.765 | 0.0305 |
| Our DFT code | r2scan+rvv10 | 500 | K4Sn2Cl12 | 27.106 | 6 | −31266.00145 | 1.6736 4.9696 | 0.007 | 0.0078 |
| Our DFT code | r2scan+rvv10 | 500 | K4Sn2Cl12 | 27.106 | 30 | −31266.00221 | 1.6735 4.9695 | 0.006 | 0.0082 |
| Our DFT code | r2scan+rvv10 (spin) | 500 | Tl2Sn1Cl6 | 27.966 | 8 | −35455.85466 | 2.6040 5.5438 | −0.788 | 0.0450 |
| Our DFT code | r2scan+rvv10 | 500 | Tl2Sn1Cl6 | 26.694 | 4 | −35455.88965 | 3.1062 5.9436 | 0.022 | 0.0046 |
| Our DFT code | r2scan+rvv10 | 500 | Tl2Sn1Cl6 | 26.694 | 16 | −35455.88914 | 3.1333 5.9439 | 0.029 | 0.0061 |
| Our DFT code | r2scan+rvv10 (spin) | 500 | Sn2O4 | 12.091 | 24 | −14347.62643 | 8.8594 10.6065 | −1.391 | 0.0435 |
| Our DFT code | r2scan+rvv10 | 500 | Sn2O4 | 11.988 | 15 | −14347.62796 | 8.9892 10.8200 | 0.239 | 0.0072 |
| Our DFT code | r2scan+rvv10 | 500 | Sn2O4 | 11.988 | 64 | −14347.62941 | 8.9886 10.8198 | 0.264 | 0.0081 |

Its other runs
| Program | Run | Functional | Cutoff or basis | Atoms | k-mesh | Charge | Energy (eV) | Levels round the gap (eV) |
| --- | --- | --- | --- | --- | --- | --- | --- | --- |
| VASP | supercell | pbesol | 300 eV | 90 | one point |  | −318.22045 | 0.850 0.917 2.953 2.958 |
| VASP | supercell | pbesol | 300 eV | 90 | one point | -1 | −318.72704 | 1.126 1.390 2.879 2.931 |
| VASP | supercell | pbesol | 300 eV | 90 | one point | -1 | −319.08670 | 1.083 1.241 2.918 2.939 |
| VASP | supercell | pbesol | 300 eV | 90 | one point | -1 | −319.99819 | 0.909 0.981 2.905 2.947 |
| VASP | supercell | pbesol | 300 eV | 90 | one point | +1 | −322.52879 | 0.798 0.892 1.739 2.890 |
| VASP | supercell | pbesol | 300 eV | 90 | one point | +1 | −322.84069 | 0.832 0.913 2.561 2.829 |
| VASP | supercell | pbesol | 300 eV | 90 | one point | +1 | −321.20936 | 0.931 1.018 2.848 2.964 |
| VASP | supercell | pbesol | 300 eV | 90 | one point | -1 | −319.98772 | 0.927 0.996 2.899 2.953 |
| VASP | supercell | pbesol | 300 eV | 90 | one point |  | −321.06625 | 0.890 1.020 2.895 2.962; 0.845 0.920 1.098 2.904 |
| VASP | supercell | pbesol | 300 eV | 90 | one point |  | −321.05045 | 0.946 1.049 2.890 2.934; 0.856 0.961 1.449 2.893 |
| VASP | supercell | pbesol | 300 eV | 90 | one point |  | −321.06792 | 0.896 1.024 2.893 2.964; 0.847 0.925 1.102 2.902 |
| VASP | supercell | r2scan+rvv10 | 420 eV | 90 | one point |  | −1471.06789 | 1.267 1.294 3.724 3.750 |
| VASP | supercell | r2scan+rvv10 | 420 eV | 90 | one point | -1 | −1468.84487 | 1.265 1.387 3.654 3.717 |
| VASP | supercell | r2scan+rvv10 | 420 eV | 90 | one point | +1 | −1472.51561 | 1.259 1.316 3.353 3.542 |
| VASP | supercell | r2scan+rvv10 | 420 eV | 90 | one point |  | −1470.28570 | 1.275 1.336 3.650 3.703; 1.252 1.341 2.035 3.653 |
| VASP | supercell distorted for a carrier | pbesol | 300 eV | 90 | one point | -1 | −319.42130 | 1.190 2.123 2.890 2.924 |
| VASP | supercell distorted for a carrier | pbesol | 300 eV | 90 | one point | -1 | −319.39772 | 1.175 2.143 2.894 2.923 |
| VASP | supercell distorted for a carrier | pbesol | 300 eV | 90 | one point | -1 | −319.26390 | 1.098 2.211 2.879 2.908 |
| VASP | supercell distorted for a carrier | r2scan+rvv10 | 420 eV | 90 | one point | -1 | −1468.20264 | 1.519 2.565 3.629 3.666 |
| VASP | supercell distorted for a carrier | r2scan+rvv10 | 420 eV | 90 | one point | -1 | −1468.00838 | 1.425 2.708 3.609 3.643 |
| VASP | supercell | pbesol | 300 eV | 90 | one point | -1 | −320.00505 | 0.919 0.998 2.900 2.940 |
| VASP | supercell | pbesol | 300 eV | 90 | one point | -1 | −320.00431 | 0.922 0.995 2.902 2.937 |
| VASP | supercell | pbesol | 300 eV | 90 | one point |  | −318.23932 | 0.854 0.924 2.950 2.971 |
